# A pull to the peak of the stress for S2: Ca2Hf3Se8S24

Its self-consistent runs, the preliminary ones and those for corrections included. Energies and band edges depend on the cutoff and k-points, and different programs and functionals share no zero. A gap that is reported also takes in k-points off these meshes
| Program | Functional | Cutoff (eV) | Cell | Å³/atom | k-points | Energy (eV) | Band edges on its mesh (eV) | Pressure (GPa) | Largest force (eV/Å) |
| --- | --- | --- | --- | --- | --- | --- | --- | --- | --- |
| Our DFT code | r2scan+rvv10 | 500 | Ca2Hf3Se8S24 | 25.112 | 7 | −116395.49769 | 5.4595 6.8998 | −0.000 | 0.0020 |
| Our DFT code | r2scan+rvv10 | 500 | Ca2Hf3Se8S24 | 25.112 | 26 | −116395.49760 | 5.4596 6.8741 | −0.000 | 0.0023 |
| Our DFT code | r2scan+rvv10 | 500 | Ca2Hf3Se8S24 | 25.221 | 10 | −116395.49016 | 5.4069 6.8596 | −0.059 | 0.0010 |
| Our DFT code | r2scan+rvv10 | 500 | Ca2Hf3Se8S24 | 25.474 | 10 | −116395.48287 | 5.2858 6.7622 | −0.215 | 0.0027 |
| Our DFT code | r2scan+rvv10 | 500 | Ca2Hf3Se8S24 | 25.474 | 10 | −116395.48374 | 5.3024 6.7473 | −0.218 | 0.0019 |
| Our DFT code | r2scan+rvv10 | 500 | Ca2Hf3Se8S24 | 25.220 | 10 | −116395.48266 | 5.4101 6.8526 | −0.044 | 0.0011 |
| Our DFT code | r2scan+rvv10 | 500 | Ca2Hf3Se8S24 | 25.220 | 10 | −116395.48522 | 5.4115 6.8556 | −0.062 | 0.0016 |
| Our DFT code | r2scan+rvv10 | 500 | Ca2Hf3Se8S24 | 25.220 | 10 | −116395.48466 | 5.4118 6.8512 | −0.051 | 0.0014 |
| Our DFT code | r2scan+rvv10 | 500 | Ca2Hf3Se8S24 | 25.255 | 10 | −116395.49061 | 5.3926 6.8457 | −0.082 | 0.0018 |
| Our DFT code | r2scan+rvv10 | 500 | Ca2Hf3Se8S24 | 25.672 | 10 | −116395.39418 | 5.2042 6.6907 | −0.262 | 0.0014 |
| Our DFT code | r2scan+rvv10 | 500 | Ca2Hf3Se8S24 | 25.707 | 10 | −116395.39454 | 5.1879 6.6769 | −0.285 | 0.0021 |
| Our DFT code | r2scan+rvv10 | 500 | Ca2Hf3Se8S24 | 25.700 | 10 | −116395.39455 | 5.1913 6.6796 | −0.279 | 0.0006 |
| Our DFT code | r2scan+rvv10 | 500 | Ca2Hf3Se8S24 | 26.267 | 10 | −116395.14036 | 4.9504 6.4849 | −0.432 | 0.0020 |
| Our DFT code | r2scan+rvv10 | 500 | Ca2Hf3Se8S24 | 26.300 | 10 | −116395.14054 | 4.9365 6.4726 | −0.448 | 0.0012 |
| Our DFT code | r2scan+rvv10 | 500 | Ca2Hf3Se8S24 | 26.873 | 10 | −116394.79935 | 4.7143 6.2865 | −0.547 | 0.0010 |
| Our DFT code | r2scan+rvv10 | 500 | Ca2Hf3Se8S24 | 26.882 | 10 | −116394.80234 | 4.7174 6.2824 | −0.544 | 0.0014 |
| Our DFT code | r2scan+rvv10 | 500 | Ca2Hf3Se8S24 | 26.900 | 10 | −116394.80405 | 4.7174 6.2765 | −0.543 | 0.0016 |
| Our DFT code | r2scan+rvv10 | 500 | Ca2Hf3Se8S24 | 27.467 | 10 | −116394.44733 | 4.5551 6.0980 | −0.547 | 0.0010 |
| Our DFT code | r2scan+rvv10 | 500 | Ca2Hf3Se8S24 | 27.359 | 10 | −116394.48897 | 4.6383 6.1207 | −0.502 | 0.0020 |
| Our DFT code | r2scan+rvv10 | 500 | Ca2Hf3Se8S24 | 27.031 | 10 | −116394.50293 | 4.8101 6.1937 | −0.383 | 0.0007 |
| Our DFT code | r2scan+rvv10 | 500 | Ca2Hf3Se8S24 | 27.130 | 10 | −116394.50409 | 4.7521 6.1831 | −0.420 | 0.0021 |
| Our DFT code | r2scan+rvv10 | 500 | Ca2Hf3Se8S24 | 27.107 | 10 | −116394.50512 | 4.7623 6.1889 | −0.415 | 0.0020 |
| Our DFT code | r2scan+rvv10 | 500 | Ca2Hf3Se8S24 | 27.078 | 10 | −116394.50559 | 4.7737 6.1984 | −0.406 | 0.0017 |
| Our DFT code | r2scan+rvv10 | 500 | Ca2Hf3Se8S24 | 26.604 | 10 | −116394.97885 | 4.8139 6.3742 | −0.502 | 0.0014 |
| Our DFT code | r2scan+rvv10 | 500 | Ca2Hf3Se8S24 | 26.613 | 10 | −116394.97890 | 4.8100 6.3702 | −0.508 | 0.0016 |
| Our DFT code | r2scan+rvv10 | 500 | Ca2Hf3Se8S24 | 27.188 | 10 | −116394.62258 | 4.6276 6.1754 | −0.573 | 0.0017 |
| Our DFT code | r2scan+rvv10 | 500 | Ca2Hf3Se8S24 | 27.152 | 10 | −116394.62877 | 4.6584 6.1866 | −0.543 | 0.0021 |
| Our DFT code | r2scan+rvv10 | 500 | Ca2Hf3Se8S24 | 27.026 | 10 | −116394.63636 | 4.7451 6.2273 | −0.466 | 0.0016 |
| Our DFT code | r2scan+rvv10 | 500 | Ca2Hf3Se8S24 | 27.020 | 10 | −116394.63629 | 4.7464 6.2328 | −0.467 | 0.0007 |
| Our DFT code | r2scan+rvv10 | 500 | Ca2Hf3Se8S24 | 26.758 | 10 | −116394.89266 | 4.7612 6.3244 | −0.527 | 0.0025 |
| Our DFT code | r2scan+rvv10 | 500 | Ca2Hf3Se8S24 | 26.966 | 10 | −116394.71596 | 4.7252 6.2517 | −0.521 | 0.0011 |
| Our DFT code | r2scan+rvv10 | 500 | Ca2Hf3Se8S24 | 26.977 | 10 | −116394.71582 | 4.7171 6.2480 | −0.527 | 0.0017 |
| Our DFT code | r2scan+rvv10 | 500 | Ca2Hf3Se8S24 | 26.995 | 10 | −116394.71555 | 4.7043 6.2422 | −0.534 | 0.0018 |
